# Molecular dynamics: survival, melting and thermal motion: VBSO3, polymorph S14

The nominal charges in VBSO3 are V +5, B +3, S -2 and O -2.

Heating polymorph S14 at 20 K/ps and zero pressure in the learned potential (384 atoms, classical nuclei, and no surface, so a crystal superheats); ± is the standard error over runs, or half the step between readings if larger
run   mean order stays under 0.25 (K)  all atoms flow (K)  run ended (K)
1     1920                             2040                2200, flowing
2     1920                             2000                2160, flowing
3     2040                             2000                2200, flowing
mean  1960 ± 40                        2013 ± 20

The melt less the crystal, both at 1360 K; ± is from five blocks of 8 ps in all, doubled for their correlation, and leaves out slower swings of the melt, which may not have settled in so short a run
enthalpy, the heat of melting (meV/atom)  98 ± 8
change of volume (Å³/atom)                3.29 ± 0.16

A slab of the crystal beside its melt, which began as a third of the box, 40 ps at each temperature after 4 ps of settling; the rise is between the run's first and last 6 ps, so it misses what melted sooner and can be small where the slab has gone; ± is from the enthalpy's scatter, allowing for its correlation; only growth shows that a run is below the melting point, since a slab can stand this long above it
T (K)  enthalpy's rise (% of the heat of melting)  slab's atoms still in place, steadiest element (%)  melt on the lattice (%)
1100   -6 ± 4                                      97                                                  3 to 4
1230   0 ± 3                                       77                                                  4 to 4
1370   -8 ± 4                                      77                                                  4 to 4
1510   1 ± 4                                       76                                                  4 to 3
1650   24 ± 7                                      45                                                  3 to 4
1780   29 ± 6                                      9                                                   2 to 5

Fixed temperatures, 50 ps each; ± is from five blocks; the enthalpy is from the crystal at rest; order is 1 at rest, and falls to 0 in a liquid but also where whole layers slide or groups turn; moves are over the last 40 ps, after settling; relaxed is the last frame at 0 K against the start
T set (K)  found (K)  enthalpy (meV/atom)  V (Å³/atom)     mean order  elements' order  atoms beyond 2 Å, 6 Å (%)  relaxed (meV/atom)
300        300        76.7 ± 0.6           13.732 ± 0.013  0.93        0.91 to 0.97     0, 0                       -2.4
600        597        159.0 ± 1.1          14.027 ± 0.008  0.94        0.91 to 0.97     0, 0                       0.1
900        898        241.0 ± 1.5          14.197 ± 0.017  0.91        0.85 to 0.95     0, 0                       1.8
1225       1233       335.1 ± 2.0          14.422 ± 0.031  0.84        0.75 to 0.89     1, 0                       4.6
1525       1519       435.3 ± 2.8          14.955 ± 0.040  0.64        0.39 to 0.76     11, 2                      20.7

Straight lines through the runs set at 300 and 600 K, against the temperatures found
volume expansion (10⁻⁶/K)  71 ± 4
heat capacity (k/atom)     3.22 ± 0.05

Motion with no defects put in: the thermal factor B at 300 K, which is 8π² times an atom's variance along one direction, among those that kept to one site; and the moves from start to end of 40 ps at 1525 K; D is an upper limit where under two atoms went 6 Å
element  B (Å²)       atoms in B  atoms beyond 2 Å  beyond 6 Å  D (cm²/s)
B        0.87 ± 0.08  64          0 of 64           0           not resolved
O        1.28 ± 0.06  188         2 of 192          0           not resolved
S        1.92 ± 0.04  64          40 of 64          6           5.94e-6 ± 1.01e-6
V        0.72 ± 0.04  64          0 of 64           0           not resolved

Configurations for which the potential warned that its answers are less reliable, which the errors here leave out
in                              share (%)
the heating                     78
the runs beside the melt        21
the runs at fixed temperatures  90

Wall time and hardware
Molecular dynamics (heating, beside the melt, fixed temperatures, the melt) in the learned potential, 384 to 1152 atoms, 573883 configurations: 1850 s on one NVIDIA H100 shared with up to 1 other run
